# Self-consistent phonons for S2: Mn2NiHgO6

Its self-consistent runs, the preliminary ones and those for corrections included. Energies and band edges depend on the cutoff and k-points, and different programs and functionals share no zero. A gap that is reported also takes in k-points off these meshes
| Program | Functional | Cutoff (eV) | Cell | Å³/atom | k-points | Energy (eV) | Band edges on its mesh (eV) | Pressure (GPa) | Largest force (eV/Å) |
| --- | --- | --- | --- | --- | --- | --- | --- | --- | --- |
| Our DFT code | r2scan+rvv10 (spin) | 500 | Hg4Ni4Mn8O24 | 10.502 | 5 | −123539.48475 | 11.0214 12.6601 | −2.054 | 0.4837 |
| Our DFT code | r2scan+rvv10 (spin) | 500 | Hg4Ni4Mn8O24 | 10.407 | 5 | −123539.57820 | 11.2398 12.8561 | −0.003 | 0.0039 |
| Our DFT code | r2scan+rvv10 (spin) | 500 | Hg4Ni4Mn8O24 | 10.407 | 21 | −123539.57873 | 11.2387 12.8297 | −0.003 | 0.0039 |
| Our DFT code | r2scan+rvv10 (spin) | 500 | Hg4Ni4Mn8O24 | 10.407 | 16 | −123539.57865 | 11.2382 12.8428 | −0.003 | 0.0039 |
| Our DFT code | r2scan+rvv10 (spin) | 500 | Hg16Ni16Mn32O96 | 10.508 | 4 | −494150.15533 | 11.2332 12.4910 | −0.257 | 2.9456 |
| Our DFT code | r2scan+rvv10 (spin) | 500 | Hg16Ni16Mn32O96 | 10.508 | 4 | −494149.98479 | 11.1738 12.5662 | −1.047 | 3.6456 |
| Our DFT code | r2scan+rvv10 (spin) | 500 | Hg16Ni16Mn32O96 | 10.508 | 4 | −494151.28036 | 11.2186 12.5294 | −0.864 | 2.5945 |
| Our DFT code | r2scan+rvv10 (spin) | 500 | Hg16Ni16Mn32O96 | 10.508 | 4 | −494150.01827 | 11.2328 12.5251 | −0.125 | 3.8239 |
| Our DFT code | r2scan+rvv10 (spin) | 500 | Hg16Ni16Mn32O96 | 10.508 | 4 | −494149.77337 | 11.2612 12.4746 | 0.166 | 3.9364 |
| Our DFT code | r2scan+rvv10 (spin) | 500 | Hg16Ni16Mn32O96 | 10.508 | 4 | −494149.51884 | 11.1762 12.4341 | 0.204 | 3.2231 |
| Our DFT code | r2scan+rvv10 (spin) | 500 | Hg16Ni16Mn32O96 | 10.508 | 4 | −494149.85521 | 11.2331 12.4764 | −0.503 | 2.9672 |
| Our DFT code | r2scan+rvv10 (spin) | 500 | Hg16Ni16Mn32O96 | 10.508 | 4 | −494150.25875 | 11.2083 12.5843 | −0.387 | 3.2662 |
| Our DFT code | r2scan+rvv10 (spin) | 500 | Hg16Ni16Mn32O96 | 10.508 | 4 | −494150.82344 | 11.2052 12.4701 | −0.348 | 2.8867 |
| Our DFT code | r2scan+rvv10 (spin) | 500 | Hg16Ni16Mn32O96 | 10.508 | 4 | −494149.26902 | 11.4198 12.4451 | −0.932 | 4.0768 |
| Our DFT code | r2scan+rvv10 (spin) | 500 | Hg16Ni16Mn32O96 | 10.508 | 4 | −494150.21256 | 11.2156 12.4957 | −0.363 | 3.1587 |
| Our DFT code | r2scan+rvv10 (spin) | 500 | Hg16Ni16Mn32O96 | 10.508 | 4 | −494150.72870 | 11.2232 12.4579 | −0.412 | 3.1130 |
| Our DFT code | r2scan+rvv10 (spin) | 500 | Hg16Ni16Mn32O96 | 10.508 | 4 | −494149.24983 | 11.2406 12.4971 | −0.594 | 3.1031 |
| Our DFT code | r2scan+rvv10 (spin) | 500 | Hg16Ni16Mn32O96 | 10.508 | 4 | −494150.25316 | 11.2675 12.5313 | −0.568 | 3.3212 |
